# A search under pressure: RbXeF3

DFT here is VASP in r²SCAN+rVV10.

S31 at 15 GPa, as DFT relaxed it:
P21/c; a 11.139, b 4.177, c 6.657, α 90.0, β 101.6, γ 90.0
Rb 4e 0.599 0.246 0.540
Xe 4e 0.146 0.175 0.994
F 4e 0.056 0.954 0.347
F 4e 0.783 0.286 0.349
F 4e 0.606 0.751 0.285
Rb has 8 F at 2.60–2.81 Å; Xe has 2 F at 1.99–2.00 Å.

VASP's OSZICAR for S31 at 15 GPa, and the stress from its OUTCAR, to which the script adds a correction for the finite basis (the Pulay stress):
       N       E                     dE             d eps       ncg     rms          rms(c)
DAV:   1    -0.217249609554E+03   -0.21725E+03   -0.35301E+00  7232   0.163E+01    0.296E+00
DAV:   2    -0.217271932076E+03   -0.22323E-01   -0.61317E-01  7680   0.672E+00    0.111E+01
DAV:   3    -0.217281708344E+03   -0.97763E-02   -0.45106E-02  8400   0.125E+00    0.150E+01
DAV:   4    -0.217261371096E+03    0.20337E-01   -0.57792E-02  8952   0.219E+00    0.234E+00
DAV:   5    -0.217259065169E+03    0.23059E-02   -0.17262E-02  8448   0.166E+00    0.116E+00
DAV:   6    -0.217257268868E+03    0.17963E-02   -0.16565E-02  7552   0.906E-01    0.378E-01
DAV:   7    -0.217255953516E+03    0.13154E-02   -0.85695E-03  8728   0.989E-01    0.219E+00
DAV:   8    -0.217255971580E+03   -0.18064E-04   -0.20367E-03  7816   0.298E-01    0.164E+00
DAV:   9    -0.217255974717E+03   -0.31372E-05   -0.45584E-04  8680   0.162E-01    0.761E-01
DAV:  10    -0.217255880665E+03    0.94052E-04   -0.26026E-04  8320   0.171E-01    0.299E-01
DAV:  11    -0.217255854802E+03    0.25863E-04   -0.13473E-04  7736   0.104E-01    0.309E-01
DAV:  12    -0.217255845042E+03    0.97600E-05   -0.28947E-05  5560   0.518E-02    0.142E-01
DAV:  13    -0.217255842784E+03    0.22583E-05   -0.75428E-06  3936   0.211E-02
   1 F= -.21725584E+03 E0= -.21725584E+03  d E =-.220906E-20
  in kB     147.39735   147.48409   147.53379     0.00000     0.00000     0.02035
  external pressure =      147.47 kB  Pullay stress =        0.00 kB

S37 at 15 GPa, as DFT relaxed it:
P21; a 3.335, b 4.237, c 10.773, α 90.0, β 94.7, γ 90.0
Rb 2a 0.516 0.206 0.102
Xe 2a 0.169 0.209 0.649
F 2a 0.075 0.319 0.285
F 2a 0.969 0.216 0.899
F 2a 0.594 0.077 0.434
Rb has 8 F at 2.61–2.76 Å; Xe has 2 F at 1.99–2.00 Å.

VASP's OSZICAR for S37 at 15 GPa, and the stress from its OUTCAR, to which the script adds a correction for the finite basis (the Pulay stress):
       N       E                     dE             d eps       ncg     rms          rms(c)
DAV:   1    -0.111362388270E+03   -0.11136E+03   -0.97535E+00  6008   0.551E+01    0.172E+01
DAV:   2    -0.112643056291E+03   -0.12807E+01   -0.16197E+02  5456   0.637E+01    0.157E+01
DAV:   3    -0.109436534419E+03    0.32065E+01   -0.61259E+00  5272   0.362E+01    0.770E+00
DAV:   4    -0.108623250658E+03    0.81328E+00   -0.70747E+00  5360   0.311E+01    0.284E+00
DAV:   5    -0.108613131766E+03    0.10119E-01   -0.73422E-01  5320   0.906E+00    0.326E+00
DAV:   6    -0.108618301716E+03   -0.51700E-02   -0.54558E-02  5794   0.182E+00    0.329E+00
DAV:   7    -0.108627340497E+03   -0.90388E-02   -0.83343E-03  6352   0.108E+00    0.565E+00
DAV:   8    -0.108608732690E+03    0.18608E-01   -0.73348E-02  6074   0.242E+00    0.411E+00
DAV:   9    -0.108607326724E+03    0.14060E-02   -0.82247E-03  5536   0.104E+00    0.235E+00
DAV:  10    -0.108610606954E+03   -0.32802E-02   -0.23633E-02  6352   0.141E+00    0.859E+00
DAV:  11    -0.108604942316E+03    0.56646E-02   -0.27624E-02  6184   0.214E+00    0.849E-01
DAV:  12    -0.108605000315E+03   -0.57999E-04   -0.30418E-03  5688   0.497E-01    0.188E-01
DAV:  13    -0.108605021707E+03   -0.21392E-04   -0.25371E-04  6752   0.107E-01    0.423E-01
DAV:  14    -0.108605045754E+03   -0.24047E-04   -0.31813E-05  5800   0.636E-02    0.700E-01
DAV:  15    -0.108604999170E+03    0.46584E-04   -0.28832E-04  6160   0.252E-01    0.451E-01
DAV:  16    -0.108605015760E+03   -0.16590E-04   -0.12083E-04  6192   0.107E-01    0.104E+00
DAV:  17    -0.108604985418E+03    0.30342E-04   -0.27910E-05  5152   0.721E-02    0.993E-01
DAV:  18    -0.108604951757E+03    0.33661E-04   -0.17274E-04  6464   0.134E-01    0.278E-01
DAV:  19    -0.108604952833E+03   -0.10756E-05   -0.20306E-05  3664   0.305E-02
   1 F= -.10860495E+03 E0= -.10860495E+03  d E =-.105021E-21
  in kB     147.93527   147.70224   148.15260     0.00000     0.00000    -0.02361
  external pressure =      147.93 kB  Pullay stress =        0.00 kB

S18 at 15 GPa, as DFT relaxed it:
P1; a 3.326, b 4.218, c 21.745, α 93.5, β 94.1, γ 90.1
Rb 0.830 0.855 0.801
Rb 0.762 0.327 0.699
Rb 0.331 0.702 0.302
Rb 0.262 0.170 0.200
Xe 0.641 0.393 0.925
Xe 0.951 0.789 0.575
Xe 0.140 0.239 0.426
Xe 0.451 0.630 0.076
F 0.674 0.407 0.533
F 0.363 0.991 0.892
F 0.914 0.777 0.968
F 0.228 0.191 0.608
F 0.276 0.819 0.699
F 0.317 0.363 0.801
F 0.178 0.246 0.033
F 0.418 0.883 0.467
F 0.863 0.620 0.393
F 0.729 0.032 0.109
F 0.776 0.660 0.200
F 0.818 0.192 0.302
Rb has 8 F at 2.60–2.77 Å; Xe has 2 F at 1.99–2.00 Å.

VASP's OSZICAR for S18 at 15 GPa, and the stress from its OUTCAR, to which the script adds a correction for the finite basis (the Pulay stress):
       N       E                     dE             d eps       ncg     rms          rms(c)
DAV:   1    -0.224203911235E+03   -0.22420E+03   -0.19774E+01  7712   0.625E+01    0.294E+01
DAV:   2    -0.229865564747E+03   -0.56617E+01   -0.15665E+02  7176   0.834E+01    0.257E+01
DAV:   3    -0.221015276017E+03    0.88503E+01   -0.15871E+01  7120   0.419E+01    0.139E+01
DAV:   4    -0.217197733381E+03    0.38175E+01   -0.15989E+01  7000   0.397E+01    0.348E+00
DAV:   5    -0.217189394628E+03    0.83388E-02   -0.33283E+00  6640   0.105E+01    0.222E+00
DAV:   6    -0.217240940354E+03   -0.51546E-01   -0.51526E-01  7088   0.695E+00    0.328E+00
DAV:   7    -0.217159534684E+03    0.81406E-01   -0.21478E-01  7264   0.441E+00    0.332E+00
DAV:   8    -0.217157621705E+03    0.19130E-02   -0.13983E-01  7056   0.250E+00    0.269E+00
DAV:   9    -0.217164850101E+03   -0.72284E-02   -0.21076E-02  7800   0.877E-01    0.361E+00
DAV:  10    -0.217155538443E+03    0.93117E-02   -0.38449E-02  6976   0.145E+00    0.414E-01
DAV:  11    -0.217155711300E+03   -0.17286E-03   -0.23243E-03  6624   0.274E-01    0.343E-01
DAV:  12    -0.217155775061E+03   -0.63762E-04   -0.37885E-04  8480   0.135E-01    0.600E-01
DAV:  13    -0.217155749627E+03    0.25435E-04   -0.68109E-04  7656   0.139E-01    0.170E+00
DAV:  14    -0.217155735661E+03    0.13965E-04   -0.18565E-04  6648   0.662E-02    0.168E+00
DAV:  15    -0.217155931860E+03   -0.19620E-03   -0.88556E-04  8192   0.202E-01    0.767E-01
DAV:  16    -0.217156180342E+03   -0.24848E-03   -0.16876E-03  8528   0.209E-01    0.384E+00
DAV:  17    -0.217156141621E+03    0.38721E-04   -0.90117E-05  6240   0.560E-02    0.397E+00
DAV:  18    -0.217156110723E+03    0.30897E-04   -0.10249E-05  3384   0.295E-02    0.393E+00
DAV:  19    -0.217156050867E+03    0.59857E-04   -0.61945E-05  5152   0.743E-02    0.360E+00
DAV:  20    -0.217156033630E+03    0.17237E-04   -0.46034E-05  5256   0.311E-02    0.331E+00
DAV:  21    -0.217156068449E+03   -0.34819E-04   -0.12169E-05  3304   0.260E-02    0.326E+00
DAV:  22    -0.217156026224E+03    0.42225E-04   -0.14818E-04  6816   0.594E-02    0.229E+00
DAV:  23    -0.217156073244E+03   -0.47020E-04   -0.13435E-05  4072   0.267E-02    0.252E+00
DAV:  24    -0.217156035754E+03    0.37490E-04   -0.15047E-05  3960   0.307E-02    0.220E+00
DAV:  25    -0.217156097685E+03   -0.61930E-04   -0.99414E-05  6528   0.637E-02    0.221E+00
DAV:  26    -0.217156010544E+03    0.87141E-04   -0.14621E-04  6952   0.119E-01    0.245E+00
DAV:  27    -0.217155859190E+03    0.15135E-03   -0.42084E-04  7872   0.107E-01    0.812E-01
DAV:  28    -0.217155801227E+03    0.57963E-04   -0.20988E-04  6016   0.105E-01    0.317E-01
DAV:  29    -0.217155782854E+03    0.18373E-04   -0.12477E-04  7008   0.720E-02    0.715E-02
DAV:  30    -0.217155782879E+03   -0.25253E-07   -0.83743E-06  3304   0.267E-02
   1 F= -.21715578E+03 E0= -.21715578E+03  d E =-.160361E-32
  in kB     147.46046   147.20790   147.46231     0.02842    -0.10089     0.07474
  external pressure =      147.38 kB  Pullay stress =        0.00 kB

S2 at 15 GPa, as DFT relaxed it:
Pmmn (origin choice 1); a 3.583, b 6.593, c 13.167, α 90.0, β 90.0, γ 90.0
Rb 2a 0.500 0.500 0.329
Rb 2b 0.500 0.000 0.456
Xe 2a 0.000 0.000 0.932
Xe 2a 0.500 0.500 0.779
F 4e 0.000 0.697 0.929
F 4e 0.500 0.803 0.793
F 4e 0.000 0.754 0.394
Rb has 6 or 8 F at 2.55–2.74 Å; Xe has 2 F at 2.00–2.01 Å.

VASP's OSZICAR for S2 at 15 GPa, and the stress from its OUTCAR, to which the script adds a correction for the finite basis (the Pulay stress):
       N       E                     dE             d eps       ncg     rms          rms(c)
DAV:   1    -0.217882852019E+03   -0.21788E+03   -0.40398E+00  7672   0.202E+01    0.110E+01
DAV:   2    -0.217802017641E+03    0.80834E-01   -0.13965E+00  7864   0.106E+01    0.447E+00
DAV:   3    -0.217718578610E+03    0.83439E-01   -0.17212E-01  8496   0.329E+00    0.520E+00
DAV:   4    -0.217691456225E+03    0.27122E-01   -0.94894E-02  7664   0.219E+00    0.218E+00
DAV:   5    -0.217689593945E+03    0.18623E-02   -0.46066E-02  7344   0.163E+00    0.249E+00
DAV:   6    -0.217685122145E+03    0.44718E-02   -0.99741E-03  7608   0.875E-01    0.727E-01
DAV:   7    -0.217685206264E+03   -0.84118E-04   -0.60237E-03  8928   0.450E-01    0.171E-01
DAV:   8    -0.217685287265E+03   -0.81001E-04   -0.96937E-04  8024   0.229E-01    0.298E-01
DAV:   9    -0.217685297794E+03   -0.10529E-04   -0.17542E-04  8256   0.947E-02    0.197E-01
DAV:  10    -0.217685307720E+03   -0.99263E-05   -0.10396E-04  7216   0.732E-02    0.829E-02
DAV:  11    -0.217685306870E+03    0.85019E-06   -0.48839E-05  6984   0.488E-02
   1 F= -.21768531E+03 E0= -.21768531E+03  d E =-.170705E-14
  in kB     147.41465   147.47216   147.55115     0.00000     0.00000     0.00000
  external pressure =      147.48 kB  Pullay stress =        0.00 kB

XeF2 at 15 GPa, as DFT relaxed it:
I4/mmm; a 3.627, b 3.627, c 6.756, α 90.0, β 90.0, γ 90.0
Xe 2a 0.000 0.000 0.000
F 4e 0.000 0.000 0.704
Xe has 2 F at 2.00 Å.

VASP's OSZICAR for XeF2 at 15 GPa, and the stress from its OUTCAR, to which the script adds a correction for the finite basis (the Pulay stress):
       N       E                     dE             d eps       ncg     rms          rms(c)
DAV:   1    -0.304303585486E+02   -0.30430E+02   -0.46846E-01  2624   0.452E+00    0.583E-01
DAV:   2    -0.304255086403E+02    0.48499E-02   -0.32692E-02  3808   0.183E+00    0.217E-01
DAV:   3    -0.304256769158E+02   -0.16828E-03   -0.17707E-03  2896   0.291E-01    0.130E-01
DAV:   4    -0.304257457454E+02   -0.68830E-04   -0.39756E-04  3776   0.224E-01    0.315E-02
DAV:   5    -0.304257319165E+02    0.13829E-04   -0.14288E-04  3808   0.117E-01    0.104E-02
DAV:   6    -0.304257313714E+02    0.54514E-06   -0.88258E-06  3424   0.319E-02
   1 F= -.30425731E+02 E0= -.30425731E+02  d E =-.418789E-36
  in kB     146.56054   146.56054   147.65525     0.00000     0.00000    -0.00000
  external pressure =      146.93 kB  Pullay stress =        0.00 kB

RbF at 15 GPa, as DFT relaxed it:
Pm-3m; a 3.120, b 3.120, c 3.120, α 90.0, β 90.0, γ 90.0
Rb 1b 0.500 0.500 0.500
F 1a 0.000 0.000 0.000
Rb has 8 F at 2.70 Å.

VASP's OSZICAR for RbF at 15 GPa, and the stress from its OUTCAR, to which the script adds a correction for the finite basis (the Pulay stress):
       N       E                     dE             d eps       ncg     rms          rms(c)
DAV:   1    -0.241631841550E+02   -0.24163E+02   -0.35469E-01  1488   0.292E+00    0.129E+00
DAV:   2    -0.241612758714E+02    0.19083E-02   -0.87992E-03  1936   0.627E-01    0.758E-01
DAV:   3    -0.241610597950E+02    0.21608E-03   -0.13183E-03  1632   0.149E-01    0.304E-01
DAV:   4    -0.241611317602E+02   -0.71965E-04   -0.16014E-04  1872   0.703E-02    0.907E-02
DAV:   5    -0.241611247068E+02    0.70535E-05   -0.19027E-05  1584   0.218E-02    0.789E-02
DAV:   6    -0.241611196076E+02    0.50991E-05   -0.88202E-06  1824   0.118E-02    0.358E-02
DAV:   7    -0.241611190685E+02    0.53909E-06   -0.53003E-07  1840   0.444E-03
   1 F= -.24161119E+02 E0= -.24161119E+02  d E =-.239095E-53
  in kB     147.37401   147.37401   147.37401     0.00000     0.00000    -0.00000
  external pressure =      147.37 kB  Pullay stress =        0.00 kB
